# A comparison of magnetic orders under pressure for S3: CuBPbBr7

Its self-consistent runs. A gap that is reported also takes in k-points off these meshes. Any trial strains, which set the cells' shapes, are among them. They are of more than one order of the spins. This build of our DFT code has its own zero of energy, so its totals and levels can't be compared with an earlier build's, and its gaps can differ too
| Program | Functional | Cutoff (eV) | Cell | Å³/atom | k-points | Energy (eV) | Band edges on its mesh (eV) | Pressure (GPa) | Largest force (eV/Å) |
| --- | --- | --- | --- | --- | --- | --- | --- | --- | --- |
| Our DFT code | r2scan+rvv10 (spin) | 500 | Pb4Cu4B4Br28 | 28.649 | 19 | −82.84080 | −7.1494 −6.1694 | −0.054 | 0.0009 |
| Our DFT code | r2scan+rvv10 (spin) | 500 | Pb4Cu4B4Br28 | 28.937 | 19 | −82.82874 | −7.1640 −6.1747 | −0.196 | 0.0008 |
| Our DFT code | r2scan+rvv10 (spin) | 500 | Pb4Cu4B4Br28 | 28.937 | 19 | −82.82688 | −7.1525 −6.1735 | −0.207 | 0.0016 |
| Our DFT code | r2scan+rvv10 (spin) | 500 | Pb4Cu4B4Br28 | 28.937 | 19 | −82.82578 | −7.1754 −6.1852 | −0.227 | 0.0009 |
| Our DFT code | r2scan+rvv10 (spin) | 500 | Pb4Cu4B4Br28 | 28.649 | 19 | −82.83886 | −7.1291 −6.1632 | −0.050 | 0.0006 |
| Our DFT code | r2scan+rvv10 (spin) | 500 | Pb4Cu4B4Br28 | 28.649 | 19 | −82.83694 | −7.1451 −6.1659 | −0.035 | 0.0007 |
| Our DFT code | r2scan+rvv10 (spin) | 500 | Pb4Cu4B4Br28 | 28.649 | 19 | −82.83668 | −7.1486 −6.1723 | −0.057 | 0.0013 |
| Our DFT code | r2scan+rvv10 (spin) | 500 | Pb4Cu4B4Br28 | 28.081 | 19 | −82.82437 | −7.1191 −6.1547 | 0.290 | 0.0016 |
| Our DFT code | r2scan+rvv10 (spin) | 500 | Pb4Cu4B4Br28 | 29.228 | 19 | −82.81125 | −7.1777 −6.1836 | −0.350 | 0.0014 |
| Our DFT code | r2scan+rvv10 (spin) | 500 | Pb4Cu4B4Br28 | 28.081 | 19 | −82.82433 | −7.1201 −6.1548 | 0.291 | 0.0016 |
| Our DFT code | r2scan+rvv10 (spin) | 500 | Pb4Cu4B4Br28 | 29.228 | 19 | −82.81133 | −7.1770 −6.1836 | −0.351 | 0.0019 |
| Our DFT code | r2scan+rvv10 (spin) | 500 | Pb4Cu4B4Br28 | 28.081 | 19 | −82.80786 | −7.0177 −6.2344 | 0.300 | 0.0204 |
| Our DFT code | r2scan+rvv10 (spin) | 500 | Pb4Cu4B4Br28 | 28.649 | 19 | −82.82550 | −7.0497 −6.2439 | −0.045 | 0.0186 |
| Our DFT code | r2scan+rvv10 (spin) | 500 | Pb4Cu4B4Br28 | 29.228 | 19 | −82.79712 | −7.0803 −6.2571 | −0.343 | 0.0167 |
